# The study of self-trapping for F1-1: Mg5Sn4O2F14

Its other runs
| Program | Run | Functional | Cutoff or basis | Atoms | k-mesh | Energy (eV) | Levels round the gap (eV) |
| --- | --- | --- | --- | --- | --- | --- | --- |
| VASP | supercell | pbesol | 420 eV | 100 | one point | −537.96873 | 1.872 2.091 4.676 5.044 |
| VASP | supercell | r2scan+rvv10 | 420 eV | 100 | one point | −981.91580 | 2.535 2.846 5.333 6.040 |
| VASP | supercell distorted for a carrier | pbesol | 420 eV | 100 | one point | −537.21381 | 2.077 3.241 4.636 5.050 |
| VASP | supercell distorted for a carrier | pbesol | 420 eV | 100 | one point | −537.70358 | 2.163 2.484 4.726 5.133 |
| VASP | supercell distorted for a carrier | pbesol | 420 eV | 100 | one point | −537.29659 | 2.292 2.617 4.837 5.198 |
| VASP | supercell distorted for a carrier | pbesol | 420 eV | 100 | one point | −537.19606 | 2.137 3.033 4.567 4.989 |
| VASP | supercell distorted for a carrier | pbesol | 420 eV | 100 | one point | −536.57374 | 2.073 2.205 4.630 4.979 |
| VASP | supercell distorted for a carrier | pbesol | 420 eV | 100 | one point | −537.63864 | 2.121 2.419 4.633 5.115 |
| VASP | supercell distorted for a carrier | pbesol | 420 eV | 100 | one point | −537.24431 | 2.074 3.213 4.629 5.049 |
| VASP | supercell distorted for a carrier | pbesol | 420 eV | 100 | one point | −537.63889 | 2.046 2.335 4.893 5.176 |
| VASP | supercell distorted for a carrier | r2scan+rvv10 | 420 eV | 100 | one point | −981.17069 | 2.829 3.912 5.295 5.955 |
| VASP | supercell distorted for a carrier | r2scan+rvv10 | 420 eV | 100 | one point | −981.14639 | 2.840 3.746 5.281 5.932 |
| VASP | supercell | pbesol | 420 eV | 100 | one point | −537.96683 | 1.880 2.095 4.659 5.047 |
| VASP | supercell | pbesol | 420 eV | 100 | one point | −537.96002 | 1.890 2.121 4.600 5.054 |
